# A search for the first reaction for S3: Ba3Ta4Ga13

Its self-consistent runs, the preliminary ones and those for corrections included. Energies and band edges depend on the cutoff and k-points, and different programs and functionals share no zero
| Program | Functional | Cutoff (eV) | Cell | Å³/atom | k-points | Energy (eV) | Pressure (GPa) | Largest force (eV/Å) |
| --- | --- | --- | --- | --- | --- | --- | --- | --- |
| VASP | r2scan+rvv10 (spin) | 500 | Ba1Ga2 | 28.707 | 15 | −51.00411 |  | 0.0000 |
| VASP | r2scan+rvv10 | 600 | Ba1Ga2 | 28.272 | 15 | −51.02830 | 0.007 | 0.0000 |
| VASP | r2scan+rvv10 | 600 | Ba1Ga2 | 28.272 | 114 | −51.05437 | 0.222 | 0.0000 |
| VASP | r2scan+rvv10 (spin) | 500 | Ba1Ga4 | 22.231 | 12 | −73.85147 |  | 0.1850 |
| VASP | r2scan+rvv10 | 600 | Ba1Ga4 | 22.126 | 12 | −73.86930 | −0.088 | 0.0120 |
| VASP | r2scan+rvv10 | 600 | Ba1Ga4 | 22.126 | 48 | −73.90116 | −0.183 | 0.2568 |
| VASP | r2scan+rvv10 | 600 | Ba1Ga4 | 22.015 | 48 | −73.90841 | 0.014 | 0.0093 |
| VASP | r2scan+rvv10 (spin) | 500 | Ta6Ga4 | 16.496 | 11 | −351.79909 |  | 0.3472 |
| VASP | r2scan+rvv10 | 600 | Ta6Ga4 | 16.284 | 12 | −351.97831 | 0.094 | 0.0262 |
| VASP | r2scan+rvv10 (spin) | 500 | Ta6Ga4 | 16.284 | 27 | −351.90758 |  | 0.0653 |
| VASP | r2scan+rvv10 | 500 | Ta6Ga4 | 16.284 | 27 | −351.90759 |  | 0.0655 |
| VASP | r2scan+rvv10 | 600 | Ta6Ga4 | 16.284 | 42 | −351.94424 | 0.159 | 0.0367 |
| VASP | r2scan+rvv10 (spin) | 500 | Ba4H8 | 18.667 | 10 | −144.56058 |  | 0.0388 |
| VASP | r2scan+rvv10 | 600 | Ba4H8 | 18.203 | 8 | −144.61247 | −0.002 | 0.0056 |
| VASP | r2scan+rvv10 | 600 | Ba4H8 | 18.203 | 24 | −144.61403 | −0.074 | 0.0061 |
| VASP | r2scan+rvv10 (spin) | 500 | Ba1Ga2H2 | 17.433 | 13 | −58.89763 |  | 0.0927 |
| VASP | r2scan+rvv10 | 600 | Ba1Ga2H2 | 17.125 | 19 | −58.95611 | 0.033 | 0.0054 |
| VASP | r2scan+rvv10 | 600 | Ba1Ga2H2 | 17.125 | 72 | −58.99061 | 0.152 | 0.0217 |
